# A search for the first reaction for F3-1: Mn3VSb3O13

Its self-consistent runs, the preliminary ones and those for corrections included. Energies and band edges depend on the cutoff and k-points, and different programs and functionals share no zero
| Program | Functional | Cutoff (eV) | Cell | Å³/atom | k-points | Energy (eV) | Pressure (GPa) | Largest force (eV/Å) |
| --- | --- | --- | --- | --- | --- | --- | --- | --- |
| VASP | r2scan+rvv10 (spin) | 500 | Sb8O12 | 16.799 | 8 | −300.57748 |  | 0.0782 |
| VASP | r2scan+rvv10 | 600 | Sb8O12 | 16.336 | 6 | −300.61835 | 0.066 | 0.0153 |
| VASP | r2scan+rvv10 | 600 | Sb8O12 | 16.336 | 18 | −300.62714 | 0.069 | 0.0147 |
| VASP | r2scan+rvv10 (spin) | 500 | Mn1Sb1O4 | 11.385 | 20 | −75.43772 |  | 0.0082 |
| VASP | r2scan+rvv10 (spin) | 600 | Mn1Sb1O4 | 11.268 | 20 | −75.45444 | 0.085 | 0.0106 |
| VASP | r2scan+rvv10 (spin) | 600 | Mn1Sb1O4 | 11.268 | 76 | −75.45512 | 0.079 | 0.0096 |
| VASP | r2scan+rvv10 (spin) | 500 | Mn2Sb2O8 | 11.268 | 20 | −150.98537 |  | 0.0903 |
| VASP | r2scan+rvv10 (spin) | 500 | Mn1Sb1O4 | 11.268 | 33 | −75.44542 |  | 0.0258 |
| VASP | r2scan+rvv10 (spin) | 500 | Mn2Sb2O8 | 11.268 | 18 | −151.00180 |  | 0.0720 |
| VASP | r2scan+rvv10 (spin) | 500 | Mn2Sb2O8 | 11.268 | 24 | −151.01637 |  | 0.0949 |
| VASP | r2scan+rvv10 (spin) | 500 | Mn2Sb2O8 | 11.268 | 23 | −150.90159 |  | 0.0298 |
| VASP | r2scan+rvv10 (spin) | 600 | Mn2Sb2O8 | 11.268 | 48 | −151.03919 | −0.415 | 0.1113 |
| VASP | r2scan+rvv10 (spin) | 500 | Mn2V2O7 | 12.432 | 14 | −131.02337 |  | 0.3138 |
| VASP | r2scan+rvv10 (spin) | 600 | Mn2V2O7 | 12.250 | 14 | −131.12688 | 0.186 | 0.0120 |
| VASP | r2scan+rvv10 (spin) | 600 | Mn2V2O7 | 12.250 | 60 | −131.12570 | 0.052 | 0.0187 |
| VASP | r2scan+rvv10 (spin) | 500 | Mn2V2O7 | 12.250 | 24 | −131.06689 |  | 0.0190 |
| VASP | r2scan+rvv10 (spin) | 500 | Mn2V2O7 | 12.250 | 24 | −131.06689 |  | 0.0192 |
| VASP | r2scan+rvv10 (spin) | 500 | Mn2V2O7 | 12.250 | 24 | −131.00932 |  | 0.2142 |
| VASP | r2scan+rvv10 (spin) | 500 | Mn4V4O14 | 12.250 | 14 | −262.10076 |  | 0.1362 |
| VASP | r2scan+rvv10 (spin) | 500 | Mn2V2O7 | 12.250 | 28 | −131.06632 |  | 0.0201 |
| VASP | r2scan+rvv10 (spin) | 500 | Mn4V4O14 | 12.250 | 15 | −262.13388 |  | 0.0775 |
| VASP | r2scan+rvv10 (spin) | 500 | Mn4V4O14 | 12.250 | 28 | −262.04773 |  | 0.2030 |
| VASP | r2scan+rvv10 (spin) | 500 | Mn2V2O7 | 12.250 | 34 | −131.06693 |  | 0.0201 |
| VASP | r2scan+rvv10 (spin) | 600 | Mn2V2O7 | 12.250 | 46 | −131.12564 | 0.057 | 0.0187 |
| VASP | r2scan+rvv10 (spin) | 500 | Mn16O24 | 10.415 | 4 | −453.12808 |  | 4.1524 |
| VASP | r2scan+rvv10 (spin) | 600 | Mn16O24 | 10.373 | 4 | −480.54114 | −0.032 | 0.0268 |
| VASP | r2scan+rvv10 (spin) | 500 | Mn16O24 | 10.373 | 7 | −478.94513 |  | 0.3859 |
| VASP | r2scan+rvv10 (spin) | 500 | Mn16O24 | 10.373 | 7 | −480.37060 |  | 0.0351 |
| VASP | r2scan+rvv10 (spin) | 500 | Mn16O24 | 10.373 | 14 | −479.34909 |  | 0.3764 |
| VASP | r2scan+rvv10 (spin) | 600 | Mn16O24 | 10.337 | 10 | −479.95910 | 0.029 | 0.0285 |
| VASP | r2scan+rvv10 (spin) | 600 | Mn16O24 | 10.373 | 11 | −480.52869 | −0.046 | 0.0258 |
| VASP | r2scan+rvv10 (spin) | 600 | Mn16O24 | 10.337 | 21 | −479.95961 | 0.055 | 0.0287 |
| VASP | r2scan+rvv10 (spin) | 500 | Sb4O8 | 12.907 | 13 | −166.10136 |  | 0.0462 |
| VASP | r2scan+rvv10 | 600 | Sb4O8 | 12.715 | 12 | −166.12668 | −0.070 | 0.0112 |
| VASP | r2scan+rvv10 | 600 | Sb4O8 | 12.715 | 42 | −166.12363 | −0.074 | 0.0109 |
| VASP | r2scan+rvv10 (spin) | 500 | Mn2Sb2O8 | 10.915 | 9 | −150.97818 |  | 0.1347 |
| VASP | r2scan+rvv10 (spin) | 600 | Mn2Sb2O8 | 10.947 | 13 | −150.99201 | −0.103 | 0.0242 |
| VASP | r2scan+rvv10 (spin) | 500 | Mn2Sb2O8 | 10.947 | 18 | −150.56889 |  | 1.1502 |
| VASP | r2scan+rvv10 (spin) | 500 | Mn2Sb2O8 | 10.947 | 18 | −150.99429 |  | 0.0436 |
| VASP | r2scan+rvv10 (spin) | 500 | Mn4Sb4O16 | 10.947 | 18 | −301.52379 |  | 0.6060 |
| VASP | r2scan+rvv10 (spin) | 500 | Mn2Sb2O8 | 10.947 | 17 | −150.99310 |  | 0.0351 |
| VASP | r2scan+rvv10 (spin) | 600 | Mn2Sb2O8 | 10.815 | 13 | −150.86780 | 0.138 | 0.0282 |
| VASP | r2scan+rvv10 (spin) | 600 | Mn2Sb2O8 | 10.815 | 27 | −150.86870 | 0.131 | 0.0281 |
| VASP | r2scan+rvv10 (spin) | 600 | Mn2Sb2O8 | 10.947 | 40 | −151.00157 | −0.144 | 0.0221 |
| VASP | r2scan+rvv10 (spin) | 500 | V2Sb2O8 | 11.020 | 9 | −154.03402 |  | 0.2259 |
| VASP | r2scan+rvv10 (spin) | 600 | V2Sb2O8 | 10.955 | 13 | −154.05924 | 0.035 | 0.0255 |
| VASP | r2scan+rvv10 | 500 | V2Sb2O8 | 10.955 | 18 | −151.66959 |  | 0.8579 |
| VASP | r2scan+rvv10 (spin) | 500 | V2Sb2O8 | 10.955 | 18 | −154.03901 |  | 0.0237 |
| VASP | r2scan+rvv10 (spin) | 500 | V2Sb2O8 | 10.955 | 18 | −153.95929 |  | 0.1865 |
| VASP | r2scan+rvv10 (spin) | 500 | V4Sb4O16 | 10.955 | 18 | −307.96822 |  | 0.2200 |
| VASP | r2scan+rvv10 (spin) | 500 | V2Sb2O8 | 10.955 | 17 | −154.04298 |  | 0.0250 |
| VASP | r2scan+rvv10 (spin) | 600 | V2Sb2O8 | 10.955 | 40 | −154.05947 | −0.041 | 0.0223 |
| VASP | r2scan+rvv10 (spin) | 500 | Sb8O12 | 18.829 | 3 | −300.31482 |  | 0.0093 |
| VASP | r2scan+rvv10 | 600 | Sb8O12 | 17.179 | 3 | −300.48151 | −0.012 | 0.0021 |
| VASP | r2scan+rvv10 | 600 | Sb8O12 | 17.179 | 8 | −300.53162 | −0.084 | 0.0151 |
| VASP | r2scan+rvv10 | 600 | O1H2 | 650.000 | 1 | −15.06425 | −0.002 | 0.0013 |
| VASP | r2scan+rvv10 | 600 | O1H2 | 650.000 | 1 | −15.06427 | −0.002 | 0.0012 |
| VASP | r2scan+rvv10 (spin) | 500 | H24O12 | 7.553 | 6 | −189.25167 |  | 0.1471 |
| VASP | r2scan+rvv10 | 600 | H24O12 | 7.623 | 6 | −189.36414 | 0.038 | 0.0126 |
| VASP | r2scan+rvv10 | 600 | H24O12 | 7.623 | 16 | −189.36403 | −0.232 | 0.0126 |
| VASP | r2scan+rvv10 (spin) | 500 | H24O12 | 7.799 | 6 | −189.14530 |  | 0.1302 |
| VASP | r2scan+rvv10 | 600 | H24O12 | 7.701 | 6 | −189.29032 | 0.011 | 0.0062 |
| VASP | r2scan+rvv10 | 600 | H24O12 | 7.701 | 18 | −189.29003 | −0.193 | 0.0065 |
| VASP | r2scan+rvv10 (spin) | 500 | H8O4 | 6.227 | 12 | −63.04217 |  | 0.1829 |
| VASP | r2scan+rvv10 | 600 | H8O4 | 6.065 | 12 | −63.09342 | 0.128 | 0.0228 |
| VASP | r2scan+rvv10 | 600 | H8O4 | 6.065 | 40 | −63.09322 | −0.156 | 0.0229 |
| VASP | r2scan+rvv10 (spin) | 500 | H4O8Mn4 | 8.475 | 15 | −151.80879 |  | 0.1073 |
| VASP | r2scan+rvv10 (spin) | 600 | H4O8Mn4 | 8.395 | 15 | −151.87555 | −0.057 | 0.0218 |
| VASP | r2scan+rvv10 (spin) | 600 | H4O8Mn4 | 8.395 | 64 | −151.87566 | −0.062 | 0.0228 |
| VASP | r2scan+rvv10 (spin) | 500 | H4O8Mn4 | 8.395 | 26 | −151.88794 |  | 0.2036 |
| VASP | r2scan+rvv10 (spin) | 500 | H4O8Mn4 | 8.395 | 26 | −151.82260 |  | 0.0434 |
| VASP | r2scan+rvv10 (spin) | 500 | H4O8Mn4 | 8.395 | 26 | −152.07689 |  | 0.2800 |
| VASP | r2scan+rvv10 (spin) | 500 | H8O16Mn8 | 8.395 | 19 | −304.15581 |  | 0.3482 |
| VASP | r2scan+rvv10 (spin) | 500 | H4O8Mn4 | 8.395 | 28 | −151.82282 |  | 0.0428 |
| VASP | r2scan+rvv10 (spin) | 600 | H4O8Mn4 | 8.319 | 10 | −152.15765 | −0.094 | 0.0387 |
| VASP | r2scan+rvv10 (spin) | 600 | H8O16Mn8 | 8.313 | 10 | −304.31229 | 0.135 | 0.0065 |
| VASP | r2scan+rvv10 (spin) | 500 | H4Mn2O10V2 | 11.031 | 12 | −170.01951 |  | 0.3000 |
| VASP | r2scan+rvv10 (spin) | 600 | H4Mn2O10V2 | 10.823 | 12 | −170.14756 | 0.072 | 0.0222 |
| VASP | r2scan+rvv10 (spin) | 600 | H4Mn2O10V2 | 10.823 | 44 | −170.14786 | 0.033 | 0.0240 |
| VASP | r2scan+rvv10 (spin) | 500 | H4Mn2O10V2 | 10.823 | 16 | −170.09285 |  | 0.1118 |
| VASP | r2scan+rvv10 (spin) | 500 | H4Mn2O10V2 | 10.823 | 16 | −170.06379 |  | 0.0497 |
| VASP | r2scan+rvv10 (spin) | 500 | H8Mn4O20V4 | 10.823 | 11 | −340.16303 |  | 0.0464 |
| VASP | r2scan+rvv10 (spin) | 500 | H4Mn2O10V2 | 10.823 | 17 | −170.06362 |  | 0.0496 |
| VASP | r2scan+rvv10 (spin) | 500 | H8Mn4O20V4 | 10.823 | 11 | −340.22434 |  | 0.1107 |
| VASP | r2scan+rvv10 (spin) | 600 | H8Mn4O20V4 | 10.823 | 20 | −340.38801 | −0.163 | 0.0446 |
| VASP | r2scan+rvv10 (spin) | 500 | V4Sb2O12 | 10.528 | 9 | −224.87856 |  | 0.2092 |
| VASP | r2scan+rvv10 (spin) | 600 | V4Sb2O12 | 10.492 | 12 | −224.97390 | −0.068 | 0.0259 |
| VASP | r2scan+rvv10 | 500 | V4Sb2O12 | 10.492 | 15 | −221.99302 |  | 0.6676 |
| VASP | r2scan+rvv10 (spin) | 500 | V4Sb2O12 | 10.492 | 15 | −224.90141 |  | 0.0548 |
| VASP | r2scan+rvv10 (spin) | 500 | V4Sb2O12 | 10.492 | 15 | −224.71188 |  | 0.3414 |
| VASP | r2scan+rvv10 (spin) | 500 | V4Sb2O12 | 10.492 | 15 | −224.87965 |  | 0.2499 |
| VASP | r2scan+rvv10 (spin) | 500 | V8Sb4O24 | 10.492 | 14 | −449.60828 |  | 0.1719 |
| VASP | r2scan+rvv10 (spin) | 600 | V4Sb2O12 | 10.489 | 12 | −224.96831 | 0.025 | 0.0093 |
| VASP | r2scan+rvv10 (spin) | 600 | V4Sb2O12 | 10.489 | 32 | −224.97182 | −0.031 | 0.0118 |
